# Searches of neighbouring compositions: K4TaNbVSbO12

DFT here is VASP in r²SCAN+rVV10. “The potential” is a learned interatomic potential.

K4Ta3SbO12, as DFT relaxed it:
C2/m; a 16.861, b 5.621, c 11.239, α 90.0, β 109.5, γ 90.0
K 4i 0.750 0.000 0.125
K 4i 0.000 0.000 0.250
K 4i 0.750 0.500 0.375
K 2d 0.000 0.500 0.500
K 2b 0.000 0.500 0.000
Ta 4i 0.875 0.000 0.438
Ta 4i 0.625 0.500 0.063
Ta 4i 0.875 0.500 0.188
Sb 4i 0.625 0.000 0.312
O 2c 0.000 0.000 0.500
O 4i 0.751 0.500 0.126
O 8j 0.625 0.250 0.188
O 8j 0.875 0.249 0.313
O 8j 0.625 0.249 0.437
O 4i 0.500 0.000 0.249
O 4i 0.750 0.000 0.375
O 8j 0.875 0.751 0.062
O 2a 0.000 0.000 0.000
K has 12 O at 2.80–2.82 Å; Ta has 6 O at 1.97–2.00 Å; Sb has 6 O at 1.98–1.99 Å.

The relaxation of K4Ta3SbO12 on the coarser k-mesh, printed by the script:
step   energy/eV  volume/Å³  force/(eV/Å)  pressure/GPa  cycles
   1  -666.62913    498.459        0.1336         1.507      10
   2  -666.65154    502.096        0.0103         0.026      16

VASP's OSZICAR for K4Ta3SbO12, on the final 5×3×2 k-mesh:
       N       E                     dE             d eps       ncg     rms          rms(c)
DAV:   1    -0.666735107609E+03   -0.66674E+03   -0.10854E+01 11952   0.170E+01    0.101E+02
DAV:   2    -0.666644420400E+03    0.90687E-01   -0.88274E-01 13280   0.646E+00    0.699E+01
DAV:   3    -0.666669393567E+03   -0.24973E-01   -0.23426E-01 13248   0.281E+00    0.133E+01
DAV:   4    -0.666659603252E+03    0.97903E-02   -0.50532E-02 13056   0.166E+00    0.945E-01
DAV:   5    -0.666660480653E+03   -0.87740E-03   -0.13303E-02 13256   0.555E-01    0.195E-01
DAV:   6    -0.666660351258E+03    0.12940E-03   -0.19564E-03 12520   0.330E-01    0.220E-01
DAV:   7    -0.666660380405E+03   -0.29147E-04   -0.59396E-04 10520   0.134E-01    0.797E-02
DAV:   8    -0.666660360578E+03    0.19826E-04   -0.94856E-05  6888   0.901E-02    0.150E-01
DAV:   9    -0.666660352992E+03    0.75860E-05   -0.96003E-05  8456   0.598E-02
   1 F= -.66666035E+03 E0= -.66666035E+03  d E =-.527828E-52

K4Ta2NbSbO12, as DFT relaxed it:
Pmc21; a 5.620, b 11.254, c 7.965, α 90.0, β 90.0, γ 90.0
K 2a 0.000 0.000 0.307
K 2b 0.500 0.750 0.308
K 2b 0.500 0.250 0.308
K 2a 0.000 0.500 0.809
Ta 2a 0.000 0.750 0.559
Ta 2b 0.500 0.499 0.559
Nb 2b 0.500 0.000 0.049
Sb 2a 0.000 0.250 0.559
O 4c 0.751 0.126 0.560
O 2a 0.000 0.750 0.311
O 4c 0.251 0.624 0.559
O 4c 0.251 0.875 0.559
O 2b 0.500 0.000 0.811
O 4c 0.751 0.375 0.559
O 2a 0.000 0.250 0.308
O 2b 0.500 0.500 0.309
K has 12 O at 2.80–2.83 Å; Ta has 6 O at 1.98–2.00 Å; Nb has 6 O at 1.90–2.09 Å; Sb has 6 O at 1.98–2.00 Å.

The relaxation of K4Ta2NbSbO12 on the coarser k-mesh, printed by the script:
step   energy/eV  volume/Å³  force/(eV/Å)  pressure/GPa  cycles
   1  -615.39622    499.567         0.335         1.762      10
   2  -615.43568    503.479        0.1341         0.044      16
   3  -615.43763    503.527        0.0508         0.067      14
   4  -615.43798    503.749        0.0067        -0.113      16

VASP's OSZICAR for K4Ta2NbSbO12, on the final 4×3×2 k-mesh:
       N       E                     dE             d eps       ncg     rms          rms(c)
DAV:   1    -0.616978462937E+03   -0.61698E+03   -0.16692E+01  9112   0.192E+01    0.985E+01
DAV:   2    -0.615475296851E+03    0.15032E+01   -0.44020E+00  9568   0.137E+01    0.532E+01
DAV:   3    -0.615564288523E+03   -0.88992E-01   -0.91702E-01  9928   0.634E+00    0.128E+01
DAV:   4    -0.615559018287E+03    0.52702E-02   -0.10625E-01  9952   0.246E+00    0.200E+00
DAV:   5    -0.615560240523E+03   -0.12222E-02   -0.22372E-02  9744   0.100E+00    0.941E-01
DAV:   6    -0.615560002723E+03    0.23780E-03   -0.53316E-03  9664   0.669E-01    0.327E-01
DAV:   7    -0.615559934743E+03    0.67980E-04   -0.11092E-03  8728   0.260E-01    0.105E-01
DAV:   8    -0.615559962108E+03   -0.27365E-04   -0.31768E-04  8000   0.911E-02    0.941E-02
DAV:   9    -0.615559969272E+03   -0.71638E-05   -0.10222E-04  6352   0.822E-02
   1 F= -.61555997E+03 E0= -.61555997E+03  d E =-.120573E-45

K4TaNb2SbO12, as DFT relaxed it:
Imm2; a 5.636, b 15.892, c 5.642, α 90.0, β 90.0, γ 90.0
K 4d 0.000 0.875 0.330
K 4d 0.000 0.625 0.330
Ta 2a 0.000 0.000 0.834
Nb 4d 0.000 0.750 0.815
Sb 2b 0.500 0.000 0.334
O 4d 0.000 0.874 0.836
O 4d 0.000 0.624 0.836
O 4c 0.249 0.000 0.585
O 8e 0.250 0.750 0.590
O 4c 0.750 0.000 0.083
K has 12 O at 2.78–2.86 Å; Ta has 6 O at 1.98–2.00 Å; Nb has 6 O at 1.90–2.09 Å; Sb has 6 O at 1.98–2.00 Å.

The relaxation of K4TaNb2SbO12 on the coarser k-mesh, printed by the script:
step   energy/eV  volume/Å³  force/(eV/Å)  pressure/GPa  cycles
   1  -282.18417    250.894        0.3683         1.878      10
   2  -282.20696    252.811        0.0942         0.104      14
   3  -282.20819    252.829        0.0334        -0.052      15
   4   -282.2084    252.693         0.003          0.05      15

VASP's OSZICAR for K4TaNb2SbO12, on the final 5×5×3 k-mesh:
       N       E                     dE             d eps       ncg     rms          rms(c)
DAV:   1    -0.283361219792E+03   -0.28336E+03   -0.86054E+00 13656   0.167E+01    0.526E+01
DAV:   2    -0.282188891543E+03    0.11723E+01   -0.36092E+00 14064   0.149E+01    0.271E+01
DAV:   3    -0.282219614302E+03   -0.30723E-01   -0.41653E-01 14000   0.554E+00    0.106E+01
DAV:   4    -0.282217217225E+03    0.23971E-02   -0.49149E-02 14816   0.170E+00    0.201E+00
DAV:   5    -0.282217237884E+03   -0.20660E-04   -0.79441E-03 14344   0.601E-01    0.138E+00
DAV:   6    -0.282217051776E+03    0.18611E-03   -0.17975E-03 14208   0.551E-01    0.190E-01
DAV:   7    -0.282216880497E+03    0.17128E-03   -0.84011E-04 13720   0.238E-01    0.749E-02
DAV:   8    -0.282216888191E+03   -0.76933E-05   -0.13239E-04 13040   0.878E-02    0.456E-02
DAV:   9    -0.282216886516E+03    0.16749E-05   -0.80461E-06  6984   0.393E-02
   1 F= -.28221689E+03 E0= -.28221689E+03  d E =-.340883E-45

K5Ta3Sb2O15, as DFT relaxed it:
R-3m; a 5.614, b 5.614, c 34.369, α 90.0, β 90.0, γ 120.0
K 6c 0.333 0.667 0.867
K 6c 0.667 0.333 0.733
K 3a 0.000 0.000 0.000
Ta 6c 0.333 0.667 0.966
Ta 3b 0.667 0.333 0.833
Sb 6c 0.333 0.667 0.767
O 18h 0.833 0.667 0.867
O 18h 0.167 0.334 0.733
O 9e 0.500 0.000 0.000
K has 12 O at 2.80–2.81 Å; Ta has 6 O at 1.98–1.99 Å; Sb has 6 O at 1.98 Å.

The relaxation of K5Ta3Sb2O15 on the coarser k-mesh, printed by the script:
step   energy/eV  volume/Å³  force/(eV/Å)  pressure/GPa  cycles
   1   -393.2045    309.684        0.1252         1.959      10
   2  -393.22604    312.642        0.0132         0.104      15

VASP's OSZICAR for K5Ta3Sb2O15, on the final 5×5×2 k-mesh:
       N       E                     dE             d eps       ncg     rms          rms(c)
DAV:   1    -0.393241036523E+03   -0.39324E+03   -0.72936E+00  8568   0.201E+01    0.824E+01
DAV:   2    -0.393242161700E+03   -0.11252E-02   -0.46095E-01  9376   0.639E+00    0.557E+01
DAV:   3    -0.393251035870E+03   -0.88742E-02   -0.15940E-01  9352   0.395E+00    0.689E+00
DAV:   4    -0.393244627444E+03    0.64084E-02   -0.33584E-02  9496   0.217E+00    0.878E-01
DAV:   5    -0.393244768808E+03   -0.14136E-03   -0.42757E-03  9424   0.413E-01    0.152E-01
DAV:   6    -0.393244757696E+03    0.11112E-04   -0.61988E-04  8616   0.274E-01    0.121E-01
DAV:   7    -0.393244747108E+03    0.10588E-04   -0.11470E-04  6768   0.797E-02    0.310E-02
DAV:   8    -0.393244747956E+03   -0.84852E-06   -0.29175E-05  4720   0.484E-02
   1 F= -.39324475E+03 E0= -.39324475E+03  d E =-.213373E-14

The lowest states of the two searches for K3Nb2SbO9, in the potential:
group  atoms  Å³/atom  meV/atom
Cmc21     30    12.45       0.0
Pmn21     30    12.47       0.5
Cm        30    12.48       0.5
Cm        30    12.48       0.5
Cm        15    12.43       0.6
Cm        15    12.43       0.6
P1        30    12.51       1.5
P1        30    12.51       1.5
Cm        30    12.46       1.7
P1        30    12.51       1.8
P1        30    12.51       1.8
Pm        30    12.52       1.9

The lowest of them:
Cmc21; a 5.597, b 16.789, c 7.952, α 90.0, β 90.0, γ 90.0
K 4a 0.500 0.667 0.999
K 4a 0.000 0.833 0.000
K 4a 0.500 0.000 0.001
Nb 4a 0.500 0.500 0.262
Nb 4a 0.500 0.833 0.248
Sb 4a 0.000 0.667 0.248
O 4a 0.000 0.000 0.495
O 8b 0.249 0.583 0.246
O 4a 0.000 0.666 0.498
O 8b 0.751 0.750 0.248
O 4a 0.500 0.834 0.497
O 8b 0.250 0.917 0.247
K has 12 O at 2.78–2.83 Å; Nb has 6 O at 1.86–2.12 Å; Sb has 6 O at 1.97–2.00 Å.

The lowest states of the two searches for K4Ta3SbO12, in the potential:
group  atoms  Å³/atom  meV/atom
C2/m      40    12.46       0.0
P21/m     40    12.46       0.0
P21/m     40    12.46       0.0
Cmmm      20    12.46       0.1
Cmmm      20    12.46       0.1
C2/m      40    12.46       0.4
R-3m      20    12.46       0.5
R-3m      20    12.46       0.5
Cmcm      40    12.46       0.7
Cmmm      40    12.46       0.9
Im-3m     20    12.47       0.9
Im-3m     20    12.47       0.9

The lowest of them:
C2/m; a 16.820, b 5.607, c 11.212, α 90.0, β 109.5, γ 90.0
K 4i 0.750 0.000 0.125
K 4i 0.000 0.000 0.250
K 4i 0.750 0.500 0.375
K 2d 0.000 0.500 0.500
K 2b 0.000 0.500 0.000
Ta 4i 0.875 0.000 0.439
Ta 4i 0.625 0.500 0.063
Ta 4i 0.875 0.500 0.188
Sb 4i 0.625 0.000 0.312
O 2c 0.000 0.000 0.500
O 4i 0.751 0.500 0.126
O 8j 0.625 0.249 0.188
O 8j 0.875 0.249 0.313
O 8j 0.625 0.249 0.437
O 4i 0.500 0.000 0.250
O 4i 0.750 0.000 0.375
O 8j 0.875 0.751 0.062
O 2a 0.000 0.000 0.000
K has 12 O at 2.80–2.81 Å; Ta has 6 O at 1.97–2.00 Å; Sb has 6 O at 1.97–1.98 Å.

The lowest states of the two searches for K4Ta2NbSbO12, in the potential:
group  atoms  Å³/atom  meV/atom
Pmc21     40    12.49       0.0
Amm2      40    12.49       0.0
Ima2      40    12.49       0.0
Pm        40    12.49       0.5
Pmm2      40    12.49       0.7
Pm        20    12.49       0.7
Pm        20    12.49       0.7
P1        40    12.49       0.7
P1        40    12.49       0.8
P1        40    12.48       0.9
Fmm2      20    12.51       1.0
P1        40    12.48       1.0

The lowest of them:
Pmc21; a 5.603, b 11.206, c 7.956, α 90.0, β 90.0, γ 90.0
K 2a 0.000 0.000 0.694
K 2b 0.500 0.750 0.693
K 2b 0.500 0.250 0.693
K 2a 0.000 0.500 0.192
Ta 2a 0.000 0.750 0.441
Ta 2b 0.500 0.499 0.446
Nb 2b 0.500 0.999 0.955
Sb 2a 0.000 0.250 0.441
O 4c 0.249 0.126 0.439
O 2a 0.000 0.750 0.689
O 4c 0.749 0.624 0.440
O 4c 0.749 0.876 0.440
O 2b 0.500 0.000 0.188
O 4c 0.249 0.374 0.440
O 2a 0.000 0.250 0.691
O 2b 0.500 0.500 0.690
K has 12 O at 2.78–2.83 Å; Ta has 6 O at 1.94–2.03 Å; Nb has 6 O at 1.86–2.12 Å; Sb has 6 O at 1.97–2.00 Å.

The lowest states of the two searches for K4TaNb2SbO12, in the potential:
group  atoms  Å³/atom  meV/atom
Imm2      20    12.54       0.0
Imm2      20    12.54       0.0
Cc        40    12.55       0.3
Amm2      20    12.52       0.4
Amm2      20    12.52       0.4
Pm        20    12.55       0.6
Pm        20    12.55       0.6
Cm        20    12.55       0.7
P1        40    12.53       0.8
Cm        20    12.54       0.8
Cc        40    12.55       0.8
P1        40    12.55       0.9

The lowest of them:
Imm2; a 5.625, b 15.832, c 5.634, α 90.0, β 90.0, γ 90.0
K 4d 0.000 0.875 0.671
K 4d 0.000 0.625 0.670
Ta 2a 0.000 0.000 0.166
Nb 4d 0.000 0.750 0.190
Sb 2b 0.500 0.000 0.666
O 4d 0.000 0.874 0.162
O 4d 0.000 0.624 0.162
O 4c 0.751 0.000 0.415
O 8e 0.750 0.750 0.409
O 4c 0.250 0.000 0.916
K has 12 O at 2.77–2.87 Å; Ta has 6 O at 1.98–1.99 Å; Nb has 6 O at 1.87–2.12 Å; Sb has 6 O at 1.97–2.00 Å.

The lowest states of the two searches for K5Ta2NbSb2O15, in the potential:
group  atoms  Å³/atom  meV/atom
P21/m     50    12.39       0.0
P2/m      50    12.39       0.1
R3m       25    12.39       0.1
Cm        50    12.39       0.4
Amm2      50    12.39       0.6
Cmcm      50    12.39       0.6
Amm2      50    12.39       0.6
P1        50    12.39       0.8
P1        50    12.39       0.8
Cm        50    12.39       0.9
C2/m      50    12.39       0.9
C2/m      25    12.39       2.8

The lowest of them:
P21/m; a 9.691, b 5.595, c 11.869, α 90.0, β 105.8, γ 90.0
K 2e 0.649 0.750 0.699
K 2e 0.251 0.750 0.500
K 2e 0.550 0.250 0.900
K 2e 0.150 0.250 0.700
K 2e 0.050 0.750 0.900
Ta 2e 0.250 0.250 0.000
Ta 2e 0.049 0.250 0.399
Nb 2e 0.550 0.750 0.399
Sb 2e 0.650 0.250 0.199
Sb 2e 0.150 0.750 0.200
O 4f 0.400 0.501 0.701
O 2d 0.500 0.000 0.500
O 4f 0.300 0.000 0.900
O 2e 0.651 0.250 0.700
O 2e 0.250 0.250 0.500
O 2e 0.550 0.750 0.900
O 4f 0.900 0.001 0.700
O 2c 0.000 0.500 0.500
O 4f 0.800 0.500 0.900
O 2e 0.151 0.750 0.701
O 2e 0.050 0.250 0.900
K has 12 O at 2.79–2.80 Å; Ta has 6 O at 1.98–1.99 Å; Nb has 6 O at 1.98–1.99 Å; Sb has 6 O at 1.97–1.98 Å.

The lowest states of the two searches for K5Ta3Sb2O15, in the potential:
group  atoms  Å³/atom  meV/atom
R-3m      25    12.39       0.0
I4/m      50    12.39       0.7
C2/m      50    12.39       1.0
C2/m      50    12.39       1.5
C2/m      50    12.39       1.5
C2/m      25    12.39       2.6
C2/m      25    12.39       2.6
P2/m      50    12.39       2.7
P21/m     50    12.39       2.8
Cm        50    12.39       3.5
Cm        50    12.39       3.5
P-1       50    12.39       4.7

The lowest of them:
R-3m; a 5.596, b 5.596, c 34.263, α 90.0, β 90.0, γ 120.0
K 6c 0.333 0.667 0.867
K 6c 0.667 0.333 0.733
K 3a 0.000 0.000 0.000
Ta 6c 0.333 0.667 0.966
Ta 3b 0.667 0.333 0.833
Sb 6c 0.333 0.667 0.767
O 18h 0.833 0.667 0.867
O 18h 0.167 0.335 0.734
O 9e 0.500 0.000 0.000
K has 12 O at 2.79–2.80 Å; Ta has 6 O at 1.98–1.99 Å; Sb has 6 O at 1.97 Å.

The lowest states of the two searches for K5Ta2Nb2SbO15, in the potential:
group  atoms  Å³/atom  meV/atom
P1        50    12.55       0.0
P1        50    12.56       0.1
P1        50    12.54       0.1
P1        50    12.54       0.1
P1        50    12.56       0.1
P1        50    12.56       0.1
C2        50    12.54       0.1
P1        50    12.56       0.1
P1        50    12.56       0.2
P1        50    12.54       0.2
C2        25    12.55       0.2
P1        50    12.54       0.2

The lowest of them:
P1; a 7.974, b 8.868, c 9.728, α 90.0, β 114.2, γ 90.0
K 0.435 0.504 0.255
K 0.134 0.304 0.654
K 0.634 0.305 0.654
K 0.333 0.105 0.054
K 0.834 0.105 0.054
K 0.535 0.904 0.455
K 0.036 0.904 0.455
K 0.733 0.705 0.853
K 0.233 0.705 0.853
K 0.936 0.504 0.255
Ta 0.335 0.607 0.550
Ta 0.632 0.807 0.157
Ta 0.736 0.209 0.350
Ta 0.129 0.808 0.150
Nb 0.425 0.007 0.755
Nb 0.522 0.410 0.951
Nb 0.921 0.007 0.749
Nb 0.024 0.405 0.955
Sb 0.238 0.204 0.355
Sb 0.838 0.604 0.555
O 0.139 0.303 0.154
O 0.288 0.401 0.455
O 0.489 0.203 0.355
O 0.440 0.500 0.756
O 0.988 0.202 0.355
O 0.189 0.004 0.256
O 0.339 0.102 0.554
O 0.491 0.200 0.855
O 0.691 0.001 0.755
O 0.640 0.302 0.156
O 0.192 0.002 0.755
O 0.389 0.799 0.655
O 0.540 0.901 0.956
O 0.689 0.003 0.256
O 0.889 0.803 0.155
O 0.840 0.102 0.556
O 0.390 0.802 0.156
O 0.590 0.601 0.055
O 0.739 0.702 0.356
O 0.890 0.802 0.655
O 0.089 0.602 0.556
O 0.041 0.902 0.956
O 0.589 0.602 0.555
O 0.789 0.404 0.457
O 0.939 0.502 0.755
O 0.090 0.603 0.055
O 0.291 0.402 0.955
O 0.239 0.703 0.355
O 0.791 0.402 0.955
O 0.990 0.201 0.854
K has 12 O at 2.75–2.87 Å; Ta has 6 O at 1.92–2.06 Å; Nb has 6 O at 1.85–2.14 Å; Sb has 6 O at 1.96–2.00 Å.

The lowest states of the two searches for K3NbVSbO9, in the potential:
group  atoms  Å³/atom  meV/atom
Pmn21     30    12.17       0.0
Pm        30    12.21       1.4
Pc        30    12.25       3.4
P1        30    12.24       4.2
P21       30    12.24       4.3
P21       30    12.24       4.3
P1        30    12.24       4.8
Cm        30    12.24       4.8
P21       30    12.24       4.9
P21       30    12.24       4.9
P1        45    12.25       7.1
P1        30    12.26       7.4

The lowest of them:
Pmn21; a 5.595, b 11.570, c 5.641, α 90.0, β 90.0, γ 90.0
K 2a 0.500 0.837 0.990
K 2a 0.500 0.500 0.001
K 2a 0.500 0.163 0.989
Nb 2a 0.500 0.671 0.500
V 2a 0.500 0.002 0.442
Sb 2a 0.500 0.330 0.500
O 4b 0.749 0.670 0.251
O 4b 0.749 0.329 0.251
O 4b 0.734 0.001 0.260
O 2a 0.500 0.841 0.508
O 2a 0.500 0.500 0.503
O 2a 0.500 0.159 0.515
K has 12 O at 2.68–2.97 Å; Nb has 6 O at 1.96–2.00 Å; V has 4 O at 1.67–1.90 Å; Sb has 6 O at 1.97–1.99 Å.

The lowest states of the two searches for K3TaVSbO9, in the potential:
group  atoms  Å³/atom  meV/atom
Imm2      30    12.17       0.0
Imm2      30    12.17       0.0
Imm2      30    12.16       2.9
Imm2      30    12.16       2.9
Pc        30    12.19       5.7
Pc        30    12.19       5.7
Cm        30    12.19       5.7
Cm        30    12.19       5.7
P21       30    12.19       6.2
P21       30    12.18       6.2
Cm        30    12.18       6.3
P1        30    12.19      10.3

The lowest of them:
Imm2; a 5.594, b 23.146, c 5.639, α 90.0, β 90.0, γ 90.0
K 4d 0.500 0.919 0.488
K 4d 0.000 0.750 0.000
K 4d 0.000 0.919 0.988
Ta 4d 0.500 0.665 0.999
V 2b 0.500 0.000 0.941
V 2a 0.000 0.000 0.441
Sb 4d 0.000 0.665 0.499
O 8e 0.251 0.835 0.750
O 4c 0.266 0.000 0.758
O 4d 0.500 0.921 0.012
O 4d 0.000 0.750 0.501
O 8e 0.751 0.835 0.250
O 4c 0.766 0.000 0.259
O 4d 0.000 0.920 0.508
K has 12 O at 2.69–2.95 Å; Ta has 6 O at 1.97–1.99 Å; V has 4 O at 1.66–1.88 Å; Sb has 6 O at 1.97–1.99 Å.
